# Thermal conductivity of the lattice: Ti2Sn3S7O28, polymorph S9

The nominal charges in Ti2Sn3S7O28 are Ti +4, Sn +2, S +6 and O -2.

Thermal conductivity of the lattice of polymorph S9, from three-phonon and isotope scattering in the learned potential (phono3py, relaxation times, with the terms between branches)
| T (K) | Mean over directions (W/(m K)) | Share from coherence between branches |
| --- | --- | --- |
| 100 | 1.09 | 10% |
| 200 | 0.747 | 32% |
| 300 | 0.679 | 48% |
| 600 | 0.686 | 70% |
| 900 | 0.720 | 80% |

At 300 K, in W/(m K)
| Mean | Error bar | Along a | Along b | Along c | Mean with 30 nm grains |
| --- | --- | --- | --- | --- | --- |
| 0.7 | ±0.3 | 0.947 | 0.511 | 0.563 | 0.618 |

Sources of the error bar of S9, added in quadrature
| Source | Arithmetic | Change (W/(m K)) |
| --- | --- | --- |
| Mesh, carried on to an endless one | (0.679 − 0.615)/(∛(96/54) − 1) | 0.303 |
| Range of the constants | 0.616 − 0.615 | 0.001 |

Diffusivity κ/C and effusivity √(κC) of S9, from the mean conductivity and the harmonic heat capacity
| T (K) | κ (W/(m K)) | C (MJ/(m³ K)) | Diffusivity (mm²/s) | Effusivity (W √s/(m² K)) |
| --- | --- | --- | --- | --- |
| 100 | 1.09 | 0.913 | 1.20 | 1000 |
| 300 | 0.679 | 1.93 | 0.351 | 1150 |
| 600 | 0.686 | 2.55 | 0.269 | 1320 |

The modes of S9 at 300 K, with medians weighted by the heat carried as particles
| Median frequency (THz) | Speed (km/s) | Lifetime (ps) | Mean free path (nm) |
| --- | --- | --- | --- |
| 1.4 | 1.56 | 2.4 | 2.9 |

Anharmonicity of S9
| T (K) | Width ÷ frequency, capped at 100%, mean by heat capacity | Heat capacity in overdamped modes | Anharmonic share of the rms force |
| --- | --- | --- | --- |
| 100 | 1.4% | 0.0% | 21% |
| 300 | 3.4% | 0.0% | 32% |
| 600 | 5.7% | 0.0% | 43% |

Limits and warnings
The bar is the mean's alone, and covers the mesh and the range of the third-order constants, but those constants weren't tested against DFT for S9. It doesn't cover the harmonic supercell's size, four-phonon scattering, the shift of frequencies with temperature or defects, which may matter more.
The formula for the coherence counts beating within one layer, chain or molecular unit as flow, even where no force joins that unit to the next. So it can overstate the conductivity across weak bonds, and with it the mean, which the bar doesn't cover.
With the force constants interpolated between the supercell's own wave vectors, S9 has imaginary modes down to 0.22i THz, which are left out of any sum that meets them. At q = (−1/21, −2/21, −2/21) in the conventional cell's reciprocal axes, interpolation gives 0.22i THz, and a supercell that holds that wave vector gives 0.33 THz. So that mode is an artefact of the interpolation.
In S9 43% of the rms force at 600 K isn't harmonic, so its values at that temperature and above are rough.
No separate long-range electric term is added to the phonons, so the splitting of longitudinal from transverse optical modes is missing at Γ and rough near it.
The values are for a perfect crystal, and assume that the phase survives at each temperature.

Wall time and hardware
The test of anharmonicity, the third-order constants and phono3py's three runs, in the learned potential, for S9 (40 atoms in the cell): 747 s on one H100 and 20 CPU cores, both shared with up to five other calculations.






Further known sources of error: the Lorentzian lines, which overstate the terms between branches.